# A search for the voltage window for S2: Pd2SCl6

Its self-consistent runs, the preliminary ones and those for corrections included. Energies and band edges depend on the cutoff and k-points, and different programs and functionals share no zero
| Program | Functional | Cutoff (eV) | Cell | Å³/atom | k-points | Energy (eV) | Pressure (GPa) | Largest force (eV/Å) |
| --- | --- | --- | --- | --- | --- | --- | --- | --- |
| VASP | r2scan+rvv10 (spin) | 500 | Pd4Cl12 | 22.965 | 8 | −163.39040 |  | 0.1350 |
| VASP | r2scan+rvv10 | 600 | Pd4Cl12 | 22.005 | 8 | −163.50914 | 0.008 | 0.0226 |
| VASP | r2scan+rvv10 | 600 | Pd4Cl12 | 22.005 | 34 | −163.50236 | 0.116 | 0.0258 |
| VASP | r2scan+rvv10 | 600 | Pd4Cl12 | 22.005 | 22 | −163.50600 | 0.112 | 0.0243 |
| VASP | r2scan+rvv10 (spin) | 500 | S8Cl8 | 29.700 | 7 | −112.47237 |  | 0.0661 |
| VASP | r2scan+rvv10 | 600 | S8Cl8 | 26.395 | 6 | −112.66416 | 0.005 | 0.0135 |
| VASP | r2scan+rvv10 | 600 | S8Cl8 | 26.395 | 20 | −112.66471 | 0.078 | 0.0139 |
| VASP | r2scan+rvv10 (spin) | 500 | Pd2S2Cl2 | 23.618 | 26 | −72.41233 |  | 0.1778 |
| VASP | r2scan+rvv10 | 600 | Pd2S2Cl2 | 20.806 | 26 | −72.57368 | −0.013 | 0.0114 |
| VASP | r2scan+rvv10 | 600 | Pd2S2Cl2 | 20.764 | 26 | −72.57364 | 0.024 | 0.0024 |
| VASP | r2scan+rvv10 | 600 | Pd2S2Cl2 | 20.764 | 100 | −72.57610 | 0.114 | 0.0068 |
| VASP | r2scan+rvv10 | 600 | Pd2S2Cl2 | 20.764 | 91 | −72.57614 | 0.126 | 0.0068 |
| VASP | r2scan+rvv10 (spin) | 500 | Li2Pd1Cl6 | 20.070 | 6 | −75.29125 |  | 0.2804 |
| VASP | r2scan+rvv10 | 600 | Li2Pd1Cl6 | 20.609 | 5 | −75.35001 | 0.025 | 0.0040 |
| VASP | r2scan+rvv10 | 600 | Li2Pd1Cl6 | 20.609 | 19 | −75.34921 | 0.110 | 0.0041 |
| VASP | r2scan+rvv10 (spin) | 500 | Pd2Cl4 | 23.257 | 14 | −69.23004 |  | 0.0046 |
| VASP | r2scan+rvv10 | 600 | Pd2Cl4 | 21.706 | 14 | −69.29580 | −0.017 | 0.0032 |
| VASP | r2scan+rvv10 | 600 | Pd2Cl4 | 21.706 | 64 | −69.29589 | 0.092 | 0.0048 |
| VASP | r2scan+rvv10 | 600 | Pd2Cl4 | 21.706 | 52 | −69.29586 | 0.091 | 0.0048 |
| VASP | r2scan+rvv10 (spin) | 500 | S8Cl8 | 31.424 | 7 | −112.30588 |  | 0.2364 |
| VASP | r2scan+rvv10 | 600 | S8Cl8 | 26.750 | 5 | −112.61327 | 0.024 | 0.0099 |
| VASP | r2scan+rvv10 | 600 | S8Cl8 | 26.777 | 5 | −112.61345 | 0.002 | 0.0029 |
| VASP | r2scan+rvv10 | 600 | S8Cl8 | 26.777 | 23 | −112.60990 | 0.088 | 0.0044 |
| VASP | r2scan+rvv10 (spin) | 500 | S4Cl16Pd2 | 26.885 | 6 | −175.05783 |  | 0.2221 |
| VASP | r2scan+rvv10 | 600 | S4Cl16Pd2 | 24.085 | 4 | −175.43059 | −0.007 | 0.0033 |
| VASP | r2scan+rvv10 | 600 | S4Cl16Pd2 | 24.085 | 18 | −175.41742 | 0.069 | 0.0114 |
